# A search under pressure: Dy3V3Pb2F32

DFT here is VASP in r²SCAN+rVV10.

S12 at 5 GPa, as DFT relaxed it:
P1; a 5.169, b 6.793, c 13.470, α 91.1, β 90.0, γ 98.2
Dy 0.791 0.256 0.829
Dy 0.323 0.455 0.040
Dy 0.868 0.599 0.570
V 0.785 0.217 0.231
V 0.396 0.705 0.350
V 0.116 0.171 0.555
Pb 0.968 0.890 0.991
Pb 0.425 0.694 0.770
F 0.814 0.416 0.312
F 0.102 0.771 0.687
F 0.077 0.050 0.860
F 0.164 0.787 0.279
F 0.624 0.360 0.137
F 0.147 0.723 0.092
F 0.513 0.002 0.778
F 0.388 0.105 0.608
F 0.940 0.141 0.672
F 0.648 0.451 0.706
F 0.936 0.085 0.315
F 0.955 0.401 0.964
F 0.250 0.117 0.041
F 0.648 0.752 0.268
F 0.580 0.772 0.630
F 0.964 0.933 0.516
F 0.486 0.920 0.422
F 0.600 0.595 0.448
F 0.811 0.021 0.138
F 0.130 0.635 0.444
F 0.139 0.448 0.773
F 0.333 0.461 0.310
F 0.823 0.280 0.514
F 0.668 0.052 0.958
F 0.472 0.116 0.259
F 0.471 0.388 0.894
F 0.223 0.431 0.594
F 0.262 0.224 0.444
F 0.776 0.710 0.850
F 0.267 0.726 0.915
F 0.079 0.342 0.170
F 0.658 0.691 0.043
Dy has 8 F at 2.14–2.56 Å; V has 6 F at 1.70–1.91 Å; Pb has 7 or 8 F at 2.07–2.38 Å.

VASP's OSZICAR for S12 at 5 GPa, and the stress from its OUTCAR, to which the script adds a correction for the finite basis (the Pulay stress):
       N       E                     dE             d eps       ncg     rms          rms(c)
DAV:   1    -0.471356872190E+03   -0.47136E+03   -0.61537E+00 16130   0.257E+01    0.674E+00
DAV:   2    -0.471244666255E+03    0.11221E+00   -0.22231E+00 17160   0.247E+01    0.604E+00
DAV:   3    -0.470821115932E+03    0.42355E+00   -0.50591E-01 16880   0.149E+01    0.198E+00
DAV:   4    -0.470798246505E+03    0.22869E-01   -0.96601E-02 17830   0.294E+00    0.980E-01
DAV:   5    -0.470798733273E+03   -0.48677E-03   -0.15081E-02 17350   0.117E+00    0.343E-01
DAV:   6    -0.470798482297E+03    0.25098E-03   -0.27022E-03 16030   0.522E-01    0.866E-02
DAV:   7    -0.470798510585E+03   -0.28288E-04   -0.76470E-04 17690   0.220E-01    0.640E-02
DAV:   8    -0.470798488319E+03    0.22266E-04   -0.81273E-05 12520   0.138E-01    0.388E-02
DAV:   9    -0.470798474833E+03    0.13485E-04   -0.16022E-05  7930   0.754E-02    0.119E-02
DAV:  10    -0.470798472856E+03    0.19775E-05   -0.18184E-05  6700   0.490E-02
   1 F= -.47079847E+03 E0= -.47079847E+03  d E =-.136849E-17
  in kB      44.26500    44.32703    44.21156     0.05039     0.01692     0.00129
  external pressure =       44.27 kB  Pullay stress =        0.00 kB

S57 at 5 GPa, as DFT relaxed it:
P1; a 5.144, b 6.796, c 13.550, α 91.4, β 90.1, γ 98.7
Dy 0.784 0.250 0.830
Dy 0.962 0.886 0.986
Dy 0.855 0.589 0.570
V 0.770 0.208 0.229
V 0.383 0.698 0.350
V 0.102 0.162 0.555
Pb 0.315 0.452 0.043
Pb 0.417 0.695 0.768
F 0.799 0.406 0.311
F 0.088 0.764 0.686
F 0.077 0.066 0.857
F 0.138 0.774 0.283
F 0.610 0.368 0.139
F 0.159 0.701 0.095
F 0.505 0.004 0.772
F 0.378 0.095 0.604
F 0.929 0.136 0.670
F 0.640 0.446 0.708
F 0.921 0.076 0.311
F 0.956 0.416 0.967
F 0.245 0.140 0.042
F 0.623 0.746 0.262
F 0.565 0.763 0.626
F 0.948 0.925 0.515
F 0.479 0.919 0.418
F 0.601 0.597 0.444
F 0.800 0.024 0.134
F 0.129 0.629 0.448
F 0.137 0.444 0.774
F 0.320 0.452 0.312
F 0.808 0.272 0.513
F 0.660 0.060 0.954
F 0.452 0.109 0.253
F 0.470 0.395 0.903
F 0.214 0.423 0.594
F 0.244 0.217 0.443
F 0.769 0.712 0.847
F 0.270 0.733 0.911
F 0.067 0.345 0.170
F 0.634 0.677 0.045
Dy has 8 F at 2.14–2.44 Å; V has 6 F at 1.69–1.92 Å; Pb has 7 F at 2.06–2.32 Å.

VASP's OSZICAR for S57 at 5 GPa, and the stress from its OUTCAR, to which the script adds a correction for the finite basis (the Pulay stress):
       N       E                     dE             d eps       ncg     rms          rms(c)
DAV:   1    -0.470872813153E+03   -0.47087E+03   -0.60550E+00 15180   0.230E+01    0.600E+00
DAV:   2    -0.470867337249E+03    0.54759E-02   -0.14509E+00 17080   0.189E+01    0.483E+00
DAV:   3    -0.470608616637E+03    0.25872E+00   -0.35404E-01 16560   0.121E+01    0.192E+00
DAV:   4    -0.470586732053E+03    0.21885E-01   -0.66971E-02 18200   0.275E+00    0.848E-01
DAV:   5    -0.470587734765E+03   -0.10027E-02   -0.11630E-02 17730   0.109E+00    0.355E-01
DAV:   6    -0.470587449880E+03    0.28489E-03   -0.31662E-03 17480   0.868E-01    0.185E-01
DAV:   7    -0.470587034775E+03    0.41510E-03   -0.70399E-04 17360   0.416E-01    0.618E-02
DAV:   8    -0.470587021496E+03    0.13279E-04   -0.13061E-04 15030   0.110E-01    0.329E-02
DAV:   9    -0.470587014190E+03    0.73058E-05   -0.13596E-05  7720   0.582E-02
   1 F= -.47058701E+03 E0= -.47058701E+03  d E =-.456404E-98
  in kB      43.86224    44.05556    43.92991     0.04176     0.02243     0.01024
  external pressure =       43.95 kB  Pullay stress =        0.00 kB

S1 at 5 GPa, as DFT relaxed it:
P1; a 4.874, b 7.186, c 14.181, α 77.0, β 80.6, γ 80.6
Dy 0.034 0.326 0.017
Dy 0.251 0.265 0.594
Dy 0.212 0.773 0.786
V 0.781 0.518 0.388
V 0.362 0.752 0.056
V 0.512 0.121 0.234
Pb 0.643 0.227 0.803
Pb 0.845 0.821 0.573
F 0.954 0.336 0.483
F 0.997 0.566 0.897
F 0.641 0.047 0.344
F 0.732 0.242 0.944
F 0.278 0.182 0.898
F 0.670 0.674 0.483
F 0.377 0.206 0.109
F 0.114 0.963 0.051
F 0.500 0.508 0.815
F 0.876 0.701 0.721
F 0.209 0.020 0.271
F 0.596 0.534 0.047
F 0.364 0.789 0.922
F 0.036 0.315 0.742
F 0.088 0.595 0.069
F 0.881 0.365 0.310
F 0.594 0.357 0.655
F 0.642 0.877 0.031
F 0.438 0.757 0.640
F 0.329 0.717 0.179
F 0.125 0.944 0.469
F 0.863 0.960 0.849
F 0.472 0.405 0.447
F 0.714 0.929 0.189
F 0.579 0.072 0.532
F 0.568 0.681 0.318
F 0.000 0.026 0.653
F 0.823 0.245 0.164
F 0.387 0.350 0.256
F 0.128 0.571 0.570
F 0.066 0.639 0.357
F 0.446 0.038 0.736
Dy has 8 F at 2.14–2.54 Å; V has 6 F at 1.69–1.93 Å; Pb has 7 F at 1.99–2.32 Å.

VASP's OSZICAR for S1 at 5 GPa, and the stress from its OUTCAR, to which the script adds a correction for the finite basis (the Pulay stress):
       N       E                     dE             d eps       ncg     rms          rms(c)
DAV:   1    -0.471234196240E+03   -0.47123E+03   -0.61781E+00 15990   0.253E+01    0.651E+00
DAV:   2    -0.471146569455E+03    0.87627E-01   -0.20026E+00 16490   0.234E+01    0.590E+00
DAV:   3    -0.470745263882E+03    0.40131E+00   -0.49234E-01 16760   0.142E+01    0.197E+00
DAV:   4    -0.470724028832E+03    0.21235E-01   -0.89918E-02 17910   0.292E+00    0.970E-01
DAV:   5    -0.470725365233E+03   -0.13364E-02   -0.16770E-02 17780   0.140E+00    0.447E-01
DAV:   6    -0.470724463197E+03    0.90204E-03   -0.45973E-03 16900   0.108E+00    0.216E-01
DAV:   7    -0.470723873822E+03    0.58938E-03   -0.93940E-04 17200   0.491E-01    0.704E-02
DAV:   8    -0.470723871085E+03    0.27368E-05   -0.25253E-04 17150   0.122E-01    0.405E-02
DAV:   9    -0.470723856083E+03    0.15002E-04   -0.11669E-05  7350   0.671E-02    0.137E-02
DAV:  10    -0.470723850214E+03    0.58686E-05   -0.16880E-05  6740   0.448E-02
   1 F= -.47072385E+03 E0= -.47072385E+03  d E =-.297314E-28
  in kB      44.03704    44.05609    43.93376     0.31865     0.04261    -0.00384
  external pressure =       44.01 kB  Pullay stress =        0.00 kB

PbF4 at 5 GPa, as DFT relaxed it:
I41/amd (origin choice 1); a 6.590, b 6.590, c 5.562, α 90.0, β 90.0, γ 90.0
Pb 4b 0.000 0.000 0.500
F 16h 0.192 0.000 0.165
Pb has 8 F at 2.08–2.25 Å.

VASP's OSZICAR for PbF4 at 5 GPa, and the stress from its OUTCAR, to which the script adds a correction for the finite basis (the Pulay stress):
       N       E                     dE             d eps       ncg     rms          rms(c)
DAV:   1    -0.154347217941E+03   -0.15435E+03   -0.18122E+00  8284   0.207E+01    0.107E+00
DAV:   2    -0.154346078819E+03    0.11391E-02   -0.13541E-01 10992   0.387E+00    0.568E-01
DAV:   3    -0.154346652368E+03   -0.57355E-03   -0.13704E-02 10840   0.115E+00    0.209E-01
DAV:   4    -0.154346599990E+03    0.52377E-04   -0.88559E-04 11752   0.459E-01    0.114E-01
DAV:   5    -0.154346623485E+03   -0.23495E-04   -0.43026E-04 10944   0.294E-01    0.239E-02
DAV:   6    -0.154346619688E+03    0.37978E-05   -0.14077E-05  7840   0.717E-02    0.129E-02
DAV:   7    -0.154346617685E+03    0.20024E-05   -0.13248E-05  6828   0.442E-02
   1 F= -.15434662E+03 E0= -.15434662E+03  d E =-.643485E-33
  in kB      46.22399    46.22399    45.14621     0.00000    -0.00000    -0.00000
  external pressure =       45.86 kB  Pullay stress =        0.00 kB

VF5 at 5 GPa, as DFT relaxed it:
P21/c; a 4.970, b 4.567, c 11.342, α 90.0, β 99.0, γ 90.0
V 4e 0.172 0.229 0.364
F 4e 0.752 0.907 0.004
F 4e 0.864 0.097 0.394
F 4e 0.053 0.056 0.206
F 4e 0.651 0.417 0.099
F 4e 0.581 0.604 0.703
V has 6 F at 1.69–1.96 Å.

VASP's OSZICAR for VF5 at 5 GPa, and the stress from its OUTCAR, to which the script adds a correction for the finite basis (the Pulay stress):
       N       E                     dE             d eps       ncg     rms          rms(c)
DAV:   1    -0.189919971100E+03   -0.18992E+03   -0.37758E+00  6645   0.223E+01    0.209E+00
DAV:   2    -0.189884107286E+03    0.35864E-01   -0.57910E-01  8010   0.131E+01    0.108E+00
DAV:   3    -0.189894331887E+03   -0.10225E-01   -0.14396E-01  8620   0.469E+00    0.758E-01
DAV:   4    -0.189888935978E+03    0.53959E-02   -0.10840E-02  8660   0.216E+00    0.368E-01
DAV:   5    -0.189889256524E+03   -0.32055E-03   -0.48461E-03  8860   0.783E-01    0.141E-01
DAV:   6    -0.189889174251E+03    0.82272E-04   -0.49964E-04  8190   0.335E-01    0.513E-02
DAV:   7    -0.189889183782E+03   -0.95305E-05   -0.30141E-04  8170   0.124E-01    0.249E-02
DAV:   8    -0.189889188806E+03   -0.50239E-05   -0.30120E-05  4350   0.121E-01
   1 F= -.18988919E+03 E0= -.18988919E+03  d E =-.355761E-15
  in kB      40.85929    39.66356    40.69909     0.00000     0.00000    -0.50497
  external pressure =       40.41 kB  Pullay stress =        0.00 kB

